# A comparison of methods: TiMn2Se4O2 (part 2 of 2)

The nominal charges in TiMn2Se4O2 are Ti +4, Mn +4, Se -2 and O -2.

VASP's OUTCAR for polymorph S18, relaxed in r2SCAN+D3(BJ)
  FREE ENERGIE OF THE ION-ELECTRON SYSTEM (eV)
  ---------------------------------------------------
  free  energy   TOTEN  =      -525.30664762 eV
  energy  without entropy=     -525.28389108  energy(sigma->0) =     -525.29526935
 Edisp (eV)   -5.57344
  in kB      -5.43431    -6.34825    -6.18779    -0.41221    -0.20546     0.06476
  external pressure =       -5.99 kB  Pullay stress =        0.00 kB
 VOLUME and BASIS-vectors are now :
 -----------------------------------------------------------------------------
  energy-cutoff  :      600.00
  volume of cell :      678.07
      direct lattice vectors                 reciprocal lattice vectors
     6.891452965  0.001532525 -0.000015714     0.145116030 -0.039357369 -0.001117273
     2.575625855  9.496197608  0.017223795    -0.000023486  0.105356585 -0.024760054
     0.740593753  2.436390819 10.366391846     0.000000259 -0.000175110  0.096506717
  length of vectors
     6.891453135  9.839304559 10.674575365     0.150362605  0.108226942  0.096506876

VASP's OUTCAR for polymorph S18, relaxed in r2SCAN+D4
  FREE ENERGIE OF THE ION-ELECTRON SYSTEM (eV)
  ---------------------------------------------------
  free  energy   TOTEN  =      -523.93965556 eV
  energy  without entropy=     -523.91656104  energy(sigma->0) =     -523.92810830
  Edisp (eV):   -4.17094
  in kB      -5.33039    -6.19870    -6.18074    -0.42066    -0.19831     0.03287
  external pressure =       -5.90 kB  Pullay stress =        0.00 kB
 VOLUME and BASIS-vectors are now :
 -----------------------------------------------------------------------------
  energy-cutoff  :      600.00
  volume of cell :      683.30
      direct lattice vectors                 reciprocal lattice vectors
     6.906423723 -0.000438870  0.001910737     0.144790580 -0.039184017 -0.001200812
     2.578502354  9.527722951  0.006993998     0.000013472  0.104971274 -0.024586013
     0.744409594  2.432424040 10.385769934    -0.000026647 -0.000063481  0.096302369
  length of vectors
     6.906424001  9.870472528 10.692756869     0.150003804  0.107812061  0.096302394

VASP's OUTCAR for polymorph S18, relaxed in r2SCAN+rVV10
  FREE ENERGIE OF THE ION-ELECTRON SYSTEM (eV)
  ---------------------------------------------------
  free  energy   TOTEN  =      -511.47630522 eV
  energy  without entropy=     -511.45304016  energy(sigma->0) =     -511.46467269
  in kB      -5.31790    -6.21874    -6.64355    -0.35508    -0.11691    -0.01764
  external pressure =       -6.06 kB  Pullay stress =        0.00 kB
 VOLUME and BASIS-vectors are now :
 -----------------------------------------------------------------------------
  energy-cutoff  :      600.00
  volume of cell :      681.67
      direct lattice vectors                 reciprocal lattice vectors
     6.903547239  0.001408542  0.008154192     0.144862502 -0.039254772 -0.001205610
     2.576037537  9.504881647  0.049168109     0.000006850  0.105331357 -0.023993834
     0.728611006  2.369349315 10.401495960    -0.000113596 -0.000467130  0.096254382
  length of vectors
     6.903552199  9.847901402 10.692792357     0.150091755  0.108029621  0.096255582

VASP's OUTCAR for polymorph S27, relaxed in r2SCAN+D3(BJ)
  FREE ENERGIE OF THE ION-ELECTRON SYSTEM (eV)
  ---------------------------------------------------
  free  energy   TOTEN  =      -262.09308083 eV
  energy  without entropy=     -262.09282877  energy(sigma->0) =     -262.09295480
 Edisp (eV)   -2.76815
  in kB      -6.16019    -5.96077    -5.86378     0.00000     0.00000    -0.15665
  external pressure =       -5.99 kB  Pullay stress =        0.00 kB
 VOLUME and BASIS-vectors are now :
 -----------------------------------------------------------------------------
  energy-cutoff  :      600.00
  volume of cell :      347.12
      direct lattice vectors                 reciprocal lattice vectors
     0.000000000 -5.255306148  0.000000000    -0.000000000 -0.190283872  0.000000000
    -5.282258456  0.000000000 -0.005125370    -0.189288029 -0.000000000 -0.025697485
     1.697331999 -0.000000000-12.502570711     0.000077598  0.000000000 -0.079973016
  length of vectors
     5.255306148  5.282260943 12.617258431     0.190283872  0.191024393  0.079973054

VASP's OUTCAR for polymorph S27, relaxed in r2SCAN+D4
  FREE ENERGIE OF THE ION-ELECTRON SYSTEM (eV)
  ---------------------------------------------------
  free  energy   TOTEN  =      -261.41389423 eV
  energy  without entropy=     -261.41368304  energy(sigma->0) =     -261.41378864
  Edisp (eV):   -2.05431
  in kB      -6.46967    -6.15177    -5.84764     0.00000     0.00000    -0.16487
  external pressure =       -6.16 kB  Pullay stress =        0.00 kB
 VOLUME and BASIS-vectors are now :
 -----------------------------------------------------------------------------
  energy-cutoff  :      600.00
  volume of cell :      352.73
      direct lattice vectors                 reciprocal lattice vectors
     0.000000000 -5.260371858  0.000000000     0.000000000 -0.190100629  0.000000000
    -5.288641646  0.000000000  0.002979346    -0.189098908  0.000000000 -0.025630613
     1.718640241  0.000000000-12.679876007    -0.000044432  0.000000000 -0.078871147
  length of vectors
     5.260371858  5.288642485 12.795818842     0.190100629  0.190828000  0.078871159

VASP's OUTCAR for polymorph S27, relaxed in r2SCAN+rVV10
  FREE ENERGIE OF THE ION-ELECTRON SYSTEM (eV)
  ---------------------------------------------------
  free  energy   TOTEN  =      -255.20858893 eV
  energy  without entropy=     -255.20830540  energy(sigma->0) =     -255.20844716
  in kB      -6.11813    -5.92916    -5.69555     0.00000     0.00000     0.01956
  external pressure =       -5.91 kB  Pullay stress =        0.00 kB
 VOLUME and BASIS-vectors are now :
 -----------------------------------------------------------------------------
  energy-cutoff  :      600.00
  volume of cell :      349.61
      direct lattice vectors                 reciprocal lattice vectors
     0.000000000 -5.261364099  0.000000000     0.000000000 -0.190064778  0.000000000
    -5.290339183 -0.000000000 -0.011217858    -0.188968312 -0.000000000 -0.026166506
     1.738749990  0.000000000-12.556840901     0.000168818  0.000000000 -0.079614489
  length of vectors
     5.261364099  5.290351076 12.676651960     0.190064778  0.190771353  0.079614668

VASP's OUTCAR for polymorph S26, relaxed in r2SCAN+D3(BJ)
  FREE ENERGIE OF THE ION-ELECTRON SYSTEM (eV)
  ---------------------------------------------------
  free  energy   TOTEN  =      -262.21706335 eV
  energy  without entropy=     -262.20707114  energy(sigma->0) =     -262.21206725
 Edisp (eV)   -2.80483
  in kB      -5.21091    -5.30345    -6.42450     0.00000     0.00000     0.24427
  external pressure =       -5.65 kB  Pullay stress =        0.00 kB
 VOLUME and BASIS-vectors are now :
 -----------------------------------------------------------------------------
  energy-cutoff  :      600.00
  volume of cell :      336.62
      direct lattice vectors                 reciprocal lattice vectors
    -0.000000000 -3.719013000  0.000000000     0.000000000 -0.268888546  0.000000000
    -7.429476348 -0.000000000  0.002736819    -0.134609705  0.000000000 -0.029092243
     2.633258861  0.000000000-12.184079428    -0.000030236  0.000000000 -0.082080852
  length of vectors
     3.719013000  7.429476852 12.465385824     0.268888546  0.137717578  0.082080858

VASP's OUTCAR for polymorph S26, relaxed in r2SCAN+D4
  FREE ENERGIE OF THE ION-ELECTRON SYSTEM (eV)
  ---------------------------------------------------
  free  energy   TOTEN  =      -261.53888694 eV
  energy  without entropy=     -261.52941985  energy(sigma->0) =     -261.53415339
  Edisp (eV):   -2.10565
  in kB      -5.83108    -5.99243    -6.70301     0.00000     0.00000     0.33194
  external pressure =       -6.18 kB  Pullay stress =        0.00 kB
 VOLUME and BASIS-vectors are now :
 -----------------------------------------------------------------------------
  energy-cutoff  :      600.00
  volume of cell :      339.56
      direct lattice vectors                 reciprocal lattice vectors
     0.000000000 -3.721937279  0.000000000    -0.000000000 -0.268677284  0.000000000
    -7.449201609  0.000000000 -0.003027832    -0.134230853 -0.000000000 -0.028836227
     2.630775568 -0.000000000-12.246097469     0.000033188  0.000000000 -0.081651538
  length of vectors
     3.721937279  7.449202225 12.525489344     0.268677284  0.137293299  0.081651544

VASP's OUTCAR for polymorph S26, relaxed in r2SCAN+rVV10
  FREE ENERGIE OF THE ION-ELECTRON SYSTEM (eV)
  ---------------------------------------------------
  free  energy   TOTEN  =      -255.27414961 eV
  energy  without entropy=     -255.26343916  energy(sigma->0) =     -255.26879438
  in kB      -5.24232    -5.13948    -6.53049     0.00000     0.00000     0.15573
  external pressure =       -5.64 kB  Pullay stress =        0.00 kB
 VOLUME and BASIS-vectors are now :
 -----------------------------------------------------------------------------
  energy-cutoff  :      600.00
  volume of cell :      338.69
      direct lattice vectors                 reciprocal lattice vectors
    -0.000000000 -3.725651859  0.000000000     0.000000000 -0.268409405  0.000000000
    -7.441836323 -0.000000000  0.009301486    -0.134411429  0.000000000 -0.028796972
     2.617871626  0.000000000-12.219058005    -0.000102318  0.000000000 -0.081861290
  length of vectors
     3.725651859  7.441842136 12.496344681     0.268409405  0.137461623  0.081861354

VASP's OUTCAR for polymorph S24, relaxed in r2SCAN+D3(BJ)
  FREE ENERGIE OF THE ION-ELECTRON SYSTEM (eV)
  ---------------------------------------------------
  free  energy   TOTEN  =      -262.90338038 eV
  energy  without entropy=     -262.89071470  energy(sigma->0) =     -262.89704754
 Edisp (eV)   -2.62083
  in kB      -5.26963    -7.32820    -6.01656     0.17100    -0.48383    -0.39951
  external pressure =       -6.20 kB  Pullay stress =        0.00 kB
 VOLUME and BASIS-vectors are now :
 -----------------------------------------------------------------------------
  energy-cutoff  :      600.00
  volume of cell :      361.57
      direct lattice vectors                 reciprocal lattice vectors
     3.694796560 -0.000142314 -0.002032621     0.270664686  0.000014064  0.025065294
    -0.000823646  7.097706096  0.004911478     0.000014579  0.140879079  0.016637332
    -1.276699726 -1.628089534 13.787208406     0.000039898 -0.000050184  0.072528768
  length of vectors
     3.694797122  7.097707843 13.941583603     0.271822812  0.141858084  0.072528796

VASP's OUTCAR for polymorph S24, relaxed in r2SCAN+D4
  FREE ENERGIE OF THE ION-ELECTRON SYSTEM (eV)
  ---------------------------------------------------
  free  energy   TOTEN  =      -262.26979018 eV
  energy  without entropy=     -262.25689304  energy(sigma->0) =     -262.26334161
  Edisp (eV):   -1.96554
  in kB      -5.34824    -6.62793    -5.72696     0.12490    -0.55472    -0.22070
  external pressure =       -5.90 kB  Pullay stress =        0.00 kB
 VOLUME and BASIS-vectors are now :
 -----------------------------------------------------------------------------
  energy-cutoff  :      600.00
  volume of cell :      365.69
      direct lattice vectors                 reciprocal lattice vectors
     3.699632781  0.000706959 -0.000388729     0.270299707 -0.000036291  0.024774098
     0.000808392  7.120150180  0.001610188    -0.000025094  0.140442727  0.016588873
    -1.272589872 -1.639981264 13.882287825     0.000007572 -0.000016291  0.072033006
  length of vectors
     3.699632869  7.120150408 14.036628469     0.271432660  0.141419061  0.072033008

VASP's OUTCAR for polymorph S24, relaxed in r2SCAN+rVV10
  FREE ENERGIE OF THE ION-ELECTRON SYSTEM (eV)
  ---------------------------------------------------
  free  energy   TOTEN  =      -255.99857468 eV
  energy  without entropy=     -255.98550582  energy(sigma->0) =     -255.99204025
  in kB      -4.94616    -6.71428    -5.80022     0.14891     0.48361     0.37888
  external pressure =       -5.82 kB  Pullay stress =        0.00 kB
 VOLUME and BASIS-vectors are now :
 -----------------------------------------------------------------------------
  energy-cutoff  :      600.00
  volume of cell :      363.79
      direct lattice vectors                 reciprocal lattice vectors
     3.698287443 -0.000462435  0.051850007     0.270690388 -0.000313431 -0.021041590
     0.001543915  7.110271105 -0.086051287     0.000275244  0.140419113 -0.018379854
     1.076970243  1.807848425 13.827797892    -0.001013293  0.000875013  0.072282615
  length of vectors
     3.698650923  7.110791967 13.987000228     0.271507150  0.141617168  0.072295013

VASP's OUTCAR for MnSe, relaxed in r2SCAN+D3(BJ)
  FREE ENERGIE OF THE ION-ELECTRON SYSTEM (eV)
  ---------------------------------------------------
  free  energy   TOTEN  =       -32.89014718 eV
  energy  without entropy=      -32.88916850  energy(sigma->0) =      -32.88965784
 Edisp (eV)   -0.39930
  in kB     -11.87346   -11.87346   -11.87346     0.00000     0.00000     0.00000
  external pressure =      -11.87 kB  Pullay stress =        0.00 kB
 VOLUME and BASIS-vectors are now :
 -----------------------------------------------------------------------------
  energy-cutoff  :      600.00
  volume of cell :       40.25
      direct lattice vectors                 reciprocal lattice vectors
     0.000000000  2.719951481  2.719951481    -0.183826808  0.183826808  0.183826808
     2.719951481  0.000000000  2.719951481     0.183826808 -0.183826808  0.183826808
     2.719951481  2.719951481  0.000000000     0.183826808  0.183826808 -0.183826808
  length of vectors
     3.846592273  3.846592273  3.846592273     0.318397372  0.318397372  0.318397372

VASP's OUTCAR for MnSe, relaxed in r2SCAN+D4
  FREE ENERGIE OF THE ION-ELECTRON SYSTEM (eV)
  ---------------------------------------------------
  free  energy   TOTEN  =       -32.78077116 eV
  energy  without entropy=      -32.78063329  energy(sigma->0) =      -32.78070223
  Edisp (eV):   -0.29032
  in kB     -11.67207   -11.67207   -11.67207     0.00000     0.00000     0.00000
  external pressure =      -11.67 kB  Pullay stress =        0.00 kB
 VOLUME and BASIS-vectors are now :
 -----------------------------------------------------------------------------
  energy-cutoff  :      600.00
  volume of cell :       40.61
      direct lattice vectors                 reciprocal lattice vectors
     0.000000000  2.728084673  2.728084673    -0.183278769  0.183278769  0.183278769
     2.728084673 -0.000000000  2.728084673     0.183278769 -0.183278769  0.183278769
     2.728084673  2.728084673 -0.000000000     0.183278769  0.183278769 -0.183278769
  length of vectors
     3.858094343  3.858094343  3.858094343     0.317448140  0.317448140  0.317448140

VASP's OUTCAR for MnSe, relaxed in r2SCAN+rVV10
  FREE ENERGIE OF THE ION-ELECTRON SYSTEM (eV)
  ---------------------------------------------------
  free  energy   TOTEN  =       -31.93229074 eV
  energy  without entropy=      -31.93191507  energy(sigma->0) =      -31.93210291
  in kB     -10.71392   -10.71392   -10.71392     0.00000     0.00000    -0.00000
  external pressure =      -10.71 kB  Pullay stress =        0.00 kB
 VOLUME and BASIS-vectors are now :
 -----------------------------------------------------------------------------
  energy-cutoff  :      600.00
  volume of cell :       40.58
      direct lattice vectors                 reciprocal lattice vectors
     0.000000000  2.727432957  2.727432957    -0.183322563  0.183322563  0.183322563
     2.727432957 -0.000000000  2.727432957     0.183322563 -0.183322563  0.183322563
     2.727432957  2.727432957 -0.000000000     0.183322563  0.183322563 -0.183322563
  length of vectors
     3.857172678  3.857172678  3.857172678     0.317523993  0.317523993  0.317523993

VASP's OUTCAR for TiO2 (Pbcn), relaxed in r2SCAN+D3(BJ)
  FREE ENERGIE OF THE ION-ELECTRON SYSTEM (eV)
  ---------------------------------------------------
  free  energy   TOTEN  =      -150.32385470 eV
  energy  without entropy=     -150.32385470  energy(sigma->0) =     -150.32385470
 Edisp (eV)   -1.44032
  in kB     -12.05350   -12.08774   -12.07235     0.00000     0.00000     0.00000
  external pressure =      -12.07 kB  Pullay stress =        0.00 kB
 VOLUME and BASIS-vectors are now :
 -----------------------------------------------------------------------------
  energy-cutoff  :      600.00
  volume of cell :      121.56
      direct lattice vectors                 reciprocal lattice vectors
    -4.532540187  0.000000000  0.000000000    -0.220626836  0.000000000  0.000000000
     0.000000000  0.000000000 -4.881411498     0.000000000  0.000000000 -0.204858779
     0.000000000 -5.494221649  0.000000000     0.000000000 -0.182009403  0.000000000
  length of vectors
     4.532540187  4.881411498  5.494221649     0.220626836  0.204858779  0.182009403

VASP's OUTCAR for TiO2 (Pbcn), relaxed in r2SCAN+D4
  FREE ENERGIE OF THE ION-ELECTRON SYSTEM (eV)
  ---------------------------------------------------
  free  energy   TOTEN  =      -149.90300338 eV
  energy  without entropy=     -149.90300338  energy(sigma->0) =     -149.90300338
  Edisp (eV):   -1.01799
  in kB     -12.28298   -12.10353   -12.25442     0.00000     0.00000     0.00000
  external pressure =      -12.21 kB  Pullay stress =        0.00 kB
 VOLUME and BASIS-vectors are now :
 -----------------------------------------------------------------------------
  energy-cutoff  :      600.00
  volume of cell :      121.71
      direct lattice vectors                 reciprocal lattice vectors
    -4.534822072  0.000000000  0.000000000    -0.220515818  0.000000000  0.000000000
     0.000000000  0.000000000 -4.882794875     0.000000000  0.000000000 -0.204800739
     0.000000000 -5.496739685  0.000000000     0.000000000 -0.181926025  0.000000000
  length of vectors
     4.534822072  4.882794875  5.496739685     0.220515818  0.204800739  0.181926025

VASP's OUTCAR for TiO2 (Pbcn), relaxed in r2SCAN+rVV10
  FREE ENERGIE OF THE ION-ELECTRON SYSTEM (eV)
  ---------------------------------------------------
  free  energy   TOTEN  =      -146.45328387 eV
  energy  without entropy=     -146.45328387  energy(sigma->0) =     -146.45328387
  in kB     -11.87420   -11.59891   -11.90784     0.00000     0.00000    -0.00000
  external pressure =      -11.79 kB  Pullay stress =        0.00 kB
 VOLUME and BASIS-vectors are now :
 -----------------------------------------------------------------------------
  energy-cutoff  :      600.00
  volume of cell :      121.78
      direct lattice vectors                 reciprocal lattice vectors
    -4.534578422  0.000000000  0.000000000    -0.220527667 -0.000000000 -0.000000000
     0.000000000  0.000000000 -4.885268968    -0.000000000 -0.000000000 -0.204697020
     0.000000000 -5.497096253  0.000000000    -0.000000000 -0.181914224 -0.000000000
  length of vectors
     4.534578422  4.885268968  5.497096253     0.220527667  0.204697020  0.181914224

VASP's OUTCAR for Se, relaxed in r2SCAN+D3(BJ)
  FREE ENERGIE OF THE ION-ELECTRON SYSTEM (eV)
  ---------------------------------------------------
  free  energy   TOTEN  =       -43.38245963 eV
  energy  without entropy=      -43.38245963  energy(sigma->0) =      -43.38245963
 Edisp (eV)   -0.45539
  in kB      -0.07065    -0.07065    -0.48042    -0.00000     0.00000     0.00000
  external pressure =       -0.21 kB  Pullay stress =        0.00 kB
 VOLUME and BASIS-vectors are now :
 -----------------------------------------------------------------------------
  energy-cutoff  :      600.00
  volume of cell :       81.11
      direct lattice vectors                 reciprocal lattice vectors
     4.319661363 -0.000000000  0.000000000     0.231499628  0.133656373  0.000000000
    -2.159830681  3.740936476  0.000000000     0.000000000  0.267312745  0.000000000
     0.000000000  0.000000000  5.019582351     0.000000000  0.000000000  0.199219762
  length of vectors
     4.319661363  4.319661363  5.019582351     0.267312745  0.267312745  0.199219762

VASP's OUTCAR for Se, relaxed in r2SCAN+D4
  FREE ENERGIE OF THE ION-ELECTRON SYSTEM (eV)
  ---------------------------------------------------
  free  energy   TOTEN  =       -43.31666016 eV
  energy  without entropy=      -43.31666016  energy(sigma->0) =      -43.31666016
  Edisp (eV):   -0.38346
  in kB      -0.06908    -0.06908    -0.25751    -0.00000     0.00000     0.00000
  external pressure =       -0.13 kB  Pullay stress =        0.00 kB
 VOLUME and BASIS-vectors are now :
 -----------------------------------------------------------------------------
  energy-cutoff  :      600.00
  volume of cell :       82.32
      direct lattice vectors                 reciprocal lattice vectors
     4.355188387 -0.000000000  0.000000000     0.229611193  0.132566084  0.000000000
    -2.177594194  3.771703782  0.000000000     0.000000000  0.265132168  0.000000000
     0.000000000  0.000000000  5.011431887     0.000000000  0.000000000  0.199543768
  length of vectors
     4.355188387  4.355188387  5.011431887     0.265132168  0.265132168  0.199543768

VASP's OUTCAR for Se, relaxed in r2SCAN+rVV10
  FREE ENERGIE OF THE ION-ELECTRON SYSTEM (eV)
  ---------------------------------------------------
  free  energy   TOTEN  =       -42.49709225 eV
  energy  without entropy=      -42.49709225  energy(sigma->0) =      -42.49709225
  in kB       0.35088     0.35088     0.39321     0.00000    -0.00000    -0.00000
  external pressure =        0.36 kB  Pullay stress =        0.00 kB
 VOLUME and BASIS-vectors are now :
 -----------------------------------------------------------------------------
  energy-cutoff  :      600.00
  volume of cell :       80.80
      direct lattice vectors                 reciprocal lattice vectors
     4.304683402  0.000000000  0.000000000     0.232305121  0.134121424 -0.000000000
    -2.152341701  3.727965182  0.000000000    -0.000000000  0.268242849  0.000000000
     0.000000000  0.000000000  5.034789169     0.000000000 -0.000000000  0.198618049
  length of vectors
     4.304683402  4.304683402  5.034789169     0.268242849  0.268242849  0.198618049

VASP's OUTCAR for TiO2 (I4_1/amd), relaxed in r2SCAN+D3(BJ)
  FREE ENERGIE OF THE ION-ELECTRON SYSTEM (eV)
  ---------------------------------------------------
  free  energy   TOTEN  =       -75.13649565 eV
  energy  without entropy=      -75.13649565  energy(sigma->0) =      -75.13649565
 Edisp (eV)   -0.64808
  in kB     -11.20353   -11.20353   -10.67018     0.00000     0.00000     0.00000
  external pressure =      -11.03 kB  Pullay stress =        0.00 kB
 VOLUME and BASIS-vectors are now :
 -----------------------------------------------------------------------------
  energy-cutoff  :      600.00
  volume of cell :       67.83
      direct lattice vectors                 reciprocal lattice vectors
     0.000000000 -3.772064235  0.000000000     0.000000000 -0.265106832  0.104880110
    -3.772064235  0.000000000  0.000000000    -0.265106832 -0.000000000 -0.104880110
     1.886032118 -1.886032118 -4.767348176    -0.000000000 -0.000000000 -0.209760220
  length of vectors
     3.772064235  3.772064235  5.462768797     0.285099053  0.285099053  0.209760220

VASP's OUTCAR for TiO2 (I4_1/amd), relaxed in r2SCAN+D4
  FREE ENERGIE OF THE ION-ELECTRON SYSTEM (eV)
  ---------------------------------------------------
  free  energy   TOTEN  =       -74.94847750 eV
  energy  without entropy=      -74.94847750  energy(sigma->0) =      -74.94847750
  Edisp (eV):   -0.45930
  in kB     -11.31922   -11.31922   -10.41504     0.00000     0.00000     0.00000
  external pressure =      -11.02 kB  Pullay stress =        0.00 kB
 VOLUME and BASIS-vectors are now :
 -----------------------------------------------------------------------------
  energy-cutoff  :      600.00
  volume of cell :       67.92
      direct lattice vectors                 reciprocal lattice vectors
     0.000000000 -3.770653130  0.000000000     0.000000000 -0.265206044  0.104658272
    -3.770653130  0.000000000  0.000000000    -0.265206044  0.000000000 -0.104658272
     1.885326565 -1.885326565 -4.777453229     0.000000000  0.000000000 -0.209316544
  length of vectors
     3.770653130  3.770653130  5.471103350     0.285109803  0.285109803  0.209316544

VASP's OUTCAR for TiO2 (I4_1/amd), relaxed in r2SCAN+rVV10
  FREE ENERGIE OF THE ION-ELECTRON SYSTEM (eV)
  ---------------------------------------------------
  free  energy   TOTEN  =       -73.18216037 eV
  energy  without entropy=      -73.18216037  energy(sigma->0) =      -73.18216037
  in kB     -11.08111   -11.08111    -9.35400     0.00000     0.00000     0.00000
  external pressure =      -10.51 kB  Pullay stress =        0.00 kB
 VOLUME and BASIS-vectors are now :
 -----------------------------------------------------------------------------
  energy-cutoff  :      600.00
  volume of cell :       67.89
      direct lattice vectors                 reciprocal lattice vectors
     0.000000000 -3.775550603 -0.000000000    -0.000000000 -0.264862031  0.104987180
    -3.775550603  0.000000000 -0.000000000    -0.264862031  0.000000000 -0.104987180
     1.887775301 -1.887775301 -4.762486232     0.000000000  0.000000000 -0.209974360
  length of vectors
     3.775550603  3.775550603  5.459731338     0.284910869  0.284910869  0.209974360

VASP's OUTCAR for Se8 gas, relaxed in r2SCAN+D3(BJ)
  FREE ENERGIE OF THE ION-ELECTRON SYSTEM (eV)
  ---------------------------------------------------
  free  energy   TOTEN  =      -114.18268153 eV
  energy  without entropy=     -114.18268153  energy(sigma->0) =     -114.18268153
 Edisp (eV)   -0.20910
  in kB      -0.01180    -0.01720    -0.00439    -0.00394    -0.00560     0.00324
  external pressure =       -0.01 kB  Pullay stress =        0.00 kB
 VOLUME and BASIS-vectors are now :
 -----------------------------------------------------------------------------
  energy-cutoff  :      600.00
  volume of cell :     3798.76
      direct lattice vectors                 reciprocal lattice vectors
    14.193250000  0.000000000  0.000000000     0.070456027 -0.000000000 -0.000000000
     0.000000000 16.204060000 -0.000000000    -0.000000000  0.061712929  0.000000000
     0.000000000 -0.000000000 16.517210000    -0.000000000  0.000000000  0.060542913
  length of vectors
    14.193250000 16.204060000 16.517210000     0.070456027  0.061712929  0.060542913

VASP's OUTCAR for Se8 gas, relaxed in r2SCAN+D4
  FREE ENERGIE OF THE ION-ELECTRON SYSTEM (eV)
  ---------------------------------------------------
  free  energy   TOTEN  =      -114.15676165 eV
  energy  without entropy=     -114.15676165  energy(sigma->0) =     -114.15676165
  Edisp (eV):   -0.18314
  in kB      -0.01093    -0.01782    -0.00500    -0.00399    -0.00565     0.00301
  external pressure =       -0.01 kB  Pullay stress =        0.00 kB
 VOLUME and BASIS-vectors are now :
 -----------------------------------------------------------------------------
  energy-cutoff  :      600.00
  volume of cell :     3798.76
      direct lattice vectors                 reciprocal lattice vectors
    14.193250000  0.000000000  0.000000000     0.070456027 -0.000000000 -0.000000000
     0.000000000 16.204060000 -0.000000000     0.000000000  0.061712929  0.000000000
     0.000000000 -0.000000000 16.517210000     0.000000000  0.000000000  0.060542913
  length of vectors
    14.193250000 16.204060000 16.517210000     0.070456027  0.061712929  0.060542913

VASP's OUTCAR for Se8 gas, relaxed in r2SCAN+rVV10
  FREE ENERGIE OF THE ION-ELECTRON SYSTEM (eV)
  ---------------------------------------------------
  free  energy   TOTEN  =      -111.83415828 eV
  energy  without entropy=     -111.83415828  energy(sigma->0) =     -111.83415828
  in kB      -0.00193    -0.02418    -0.02691    -0.00201     0.00183    -0.01036
  external pressure =       -0.02 kB  Pullay stress =        0.00 kB
 VOLUME and BASIS-vectors are now :
 -----------------------------------------------------------------------------
  energy-cutoff  :      600.00
  volume of cell :     3798.76
      direct lattice vectors                 reciprocal lattice vectors
    14.193250000  0.000000000  0.000000000     0.070456027 -0.000000000 -0.000000000
     0.000000000 16.204060000 -0.000000000    -0.000000000  0.061712929  0.000000000
     0.000000000 -0.000000000 16.517210000    -0.000000000  0.000000000  0.060542913
  length of vectors
    14.193250000 16.204060000 16.517210000     0.070456027  0.061712929  0.060542913
